# Tests for magnetic moments: Na5Zn3CuSi3Se3Cl18

The nominal charges in Na5Zn3CuSi3Se3Cl18 are Na +1, Zn +2, Cu +1, Si +4, Se -2 and Cl -1.

Our DFT code, spin-polarised r²SCAN, polymorph S20 (state S19), seeded moments: parallel (some lines and columns)
Crystal: 33 atoms, lattice volume = 864.013 Å³
Starting moments: Σ|m| = 33 μB on 33 of 33 sites
SCF iter   1: F=-61915.417934 eV  dr2=6.52e1  M=0.000 μB ∫|m|=2.637 μB
SCF iter   2: F=-61942.828051 eV  dr2=2.11e1  M=0.000 μB ∫|m|=1.983 μB
SCF iter  10: F=-61952.783955 eV  dr2=7.73e-4  M=0.000 μB ∫|m|=0.110 μB
SCF iter  19: F=-61952.785109 eV  dr2=1.15e-9  M=0.000 μB ∫|m|=0.000 μB
SCF converged after 19 iterations
Magnetization: 0.0000 μB (143.0000 up, 143.0000 down)
Absolute magnetization: 0.0000 μB (∫|ρ↑−ρ↓|, with the PAW one-centre terms)
E sigma→0 (E₀):  -61952.785109 eV

Our DFT code, spin-polarised r²SCAN, polymorph S20 (state S19), seeded moments: opposed 1 (some lines and columns)
Crystal: 33 atoms, lattice volume = 864.013 Å³
Starting moments: Σ|m| = 33 μB on 33 of 33 sites
SCF iter   1: F=-61914.136900 eV  dr2=6.61e1  M=0.000 μB ∫|m|=4.021 μB
SCF iter   2: F=-61942.536304 eV  dr2=2.10e1  M=0.000 μB ∫|m|=3.139 μB
SCF iter  10: F=-61952.782867 eV  dr2=7.87e-4  M=0.000 μB ∫|m|=0.183 μB
SCF iter  19: F=-61952.785109 eV  dr2=1.41e-9  M=0.000 μB ∫|m|=0.000 μB
SCF converged after 19 iterations
Magnetization: 0.0000 μB (143.0000 up, 143.0000 down)
Absolute magnetization: 0.0000 μB (∫|ρ↑−ρ↓|, with the PAW one-centre terms)
E sigma→0 (E₀):  -61952.785109 eV

Our DFT code, spin-polarised r²SCAN, polymorph S20 (state S19), seeded moments: opposed 2 (some lines and columns)
Crystal: 33 atoms, lattice volume = 864.013 Å³
Starting moments: Σ|m| = 33 μB on 33 of 33 sites
SCF iter   1: F=-61914.201933 eV  dr2=6.60e1  M=0.000 μB ∫|m|=3.934 μB
SCF iter   2: F=-61942.575167 eV  dr2=2.10e1  M=0.000 μB ∫|m|=3.072 μB
SCF iter  10: F=-61952.782778 eV  dr2=7.82e-4  M=0.000 μB ∫|m|=0.191 μB
SCF iter  19: F=-61952.785109 eV  dr2=1.54e-9  M=0.000 μB ∫|m|=0.000 μB
SCF converged after 19 iterations
Magnetization: 0.0000 μB (143.0000 up, 143.0000 down)
Absolute magnetization: 0.0000 μB (∫|ρ↑−ρ↓|, with the PAW one-centre terms)
E sigma→0 (E₀):  -61952.785109 eV

Our DFT code, spin-polarised r²SCAN, polymorph F2 (state F2-1), seeded moments: parallel (some lines and columns)
Crystal: 33 atoms, lattice volume = 864.219 Å³
Starting moments: Σ|m| = 33 μB on 33 of 33 sites
SCF iter   1: F=-61916.650711 eV  dr2=6.25e1  M=0.000 μB ∫|m|=2.614 μB
SCF iter   2: F=-61943.417513 eV  dr2=1.97e1  M=0.000 μB ∫|m|=1.969 μB
SCF iter  10: F=-61952.835400 eV  dr2=6.89e-4  M=0.000 μB ∫|m|=0.109 μB
SCF iter  19: F=-61952.835857 eV  dr2=7.40e-10  M=0.000 μB ∫|m|=0.000 μB
SCF converged after 19 iterations
Magnetization: 0.0000 μB (143.0000 up, 143.0000 down)
Absolute magnetization: 0.0000 μB (∫|ρ↑−ρ↓|, with the PAW one-centre terms)
E sigma→0 (E₀):  -61952.835857 eV

Our DFT code, spin-polarised r²SCAN, polymorph F2 (state F2-1), seeded moments: opposed 1 (some lines and columns)
Crystal: 33 atoms, lattice volume = 864.219 Å³
Starting moments: Σ|m| = 33 μB on 33 of 33 sites
SCF iter   1: F=-61915.311585 eV  dr2=6.33e1  M=0.000 μB ∫|m|=4.054 μB
SCF iter   2: F=-61943.114077 eV  dr2=1.97e1  M=0.000 μB ∫|m|=3.152 μB
SCF iter  10: F=-61952.834313 eV  dr2=7.08e-4  M=0.000 μB ∫|m|=0.181 μB
SCF iter  19: F=-61952.835857 eV  dr2=1.27e-9  M=0.000 μB ∫|m|=0.000 μB
SCF converged after 19 iterations
Magnetization: 0.0000 μB (143.0000 up, 143.0000 down)
Absolute magnetization: 0.0000 μB (∫|ρ↑−ρ↓|, with the PAW one-centre terms)
E sigma→0 (E₀):  -61952.835857 eV

Our DFT code, spin-polarised r²SCAN, polymorph F2 (state F2-1), seeded moments: opposed 2 (some lines and columns)
Crystal: 33 atoms, lattice volume = 864.219 Å³
Starting moments: Σ|m| = 33 μB on 33 of 33 sites
SCF iter   1: F=-61915.329034 eV  dr2=6.34e1  M=0.000 μB ∫|m|=3.783 μB
SCF iter   2: F=-61943.155597 eV  dr2=1.97e1  M=0.000 μB ∫|m|=2.917 μB
SCF iter  10: F=-61952.834391 eV  dr2=7.05e-4  M=0.000 μB ∫|m|=0.173 μB
SCF iter  19: F=-61952.835857 eV  dr2=1.38e-9  M=0.000 μB ∫|m|=0.000 μB
SCF converged after 19 iterations
Magnetization: 0.0000 μB (143.0000 up, 143.0000 down)
Absolute magnetization: 0.0000 μB (∫|ρ↑−ρ↓|, with the PAW one-centre terms)
E sigma→0 (E₀):  -61952.835857 eV

Our DFT code, spin-polarised r²SCAN, polymorph F3 (state F3-1), seeded moments: parallel (some lines and columns)
Crystal: 33 atoms, lattice volume = 861.927 Å³
Starting moments: Σ|m| = 33 μB on 33 of 33 sites
SCF iter   1: F=-61915.883501 eV  dr2=6.38e1  M=0.000 μB ∫|m|=2.611 μB
SCF iter   2: F=-61943.313084 eV  dr2=2.00e1  M=0.000 μB ∫|m|=1.966 μB
SCF iter  10: F=-61952.850916 eV  dr2=6.81e-4  M=0.000 μB ∫|m|=0.110 μB
SCF iter  18: F=-61952.851376 eV  dr2=2.44e-9  M=0.000 μB ∫|m|=0.000 μB
SCF converged after 18 iterations
Magnetization: 0.0000 μB (143.0000 up, 143.0000 down)
Absolute magnetization: 0.0001 μB (∫|ρ↑−ρ↓|, with the PAW one-centre terms)
E sigma→0 (E₀):  -61952.851376 eV

Our DFT code, spin-polarised r²SCAN, polymorph F3 (state F3-1), seeded moments: opposed 1 (some lines and columns)
Crystal: 33 atoms, lattice volume = 861.927 Å³
Starting moments: Σ|m| = 33 μB on 33 of 33 sites
SCF iter   1: F=-61914.566889 eV  dr2=6.47e1  M=0.000 μB ∫|m|=4.033 μB
SCF iter   2: F=-61943.000610 eV  dr2=2.00e1  M=0.000 μB ∫|m|=3.142 μB
SCF iter  10: F=-61952.849818 eV  dr2=7.14e-4  M=0.000 μB ∫|m|=0.181 μB
SCF iter  19: F=-61952.851376 eV  dr2=8.78e-10  M=0.000 μB ∫|m|=0.000 μB
SCF converged after 19 iterations
Magnetization: 0.0000 μB (143.0000 up, 143.0000 down)
Absolute magnetization: 0.0001 μB (∫|ρ↑−ρ↓|, with the PAW one-centre terms)
E sigma→0 (E₀):  -61952.851376 eV

Our DFT code, spin-polarised r²SCAN, polymorph F3 (state F3-1), seeded moments: opposed 2 (some lines and columns)
Crystal: 33 atoms, lattice volume = 861.927 Å³
Starting moments: Σ|m| = 33 μB on 33 of 33 sites
SCF iter   1: F=-61914.880001 eV  dr2=6.45e1  M=0.000 μB ∫|m|=3.604 μB
SCF iter   2: F=-61943.119210 eV  dr2=2.00e1  M=0.000 μB ∫|m|=2.805 μB
SCF iter  10: F=-61952.849998 eV  dr2=7.15e-4  M=0.000 μB ∫|m|=0.168 μB
SCF iter  18: F=-61952.851376 eV  dr2=2.41e-9  M=0.000 μB ∫|m|=0.000 μB
SCF converged after 18 iterations
Magnetization: 0.0000 μB (143.0000 up, 143.0000 down)
Absolute magnetization: 0.0001 μB (∫|ρ↑−ρ↓|, with the PAW one-centre terms)
E sigma→0 (E₀):  -61952.851376 eV

Our DFT code, spin-polarised r²SCAN, polymorph S10, seeded moments: parallel (some lines and columns)
Crystal: 33 atoms, lattice volume = 842.408 Å³
Starting moments: Σ|m| = 33 μB on 33 of 33 sites
SCF iter   1: F=-61909.637312 eV  dr2=7.31e1  M=0.000 μB ∫|m|=2.631 μB
SCF iter   2: F=-61941.303876 eV  dr2=2.32e1  M=0.000 μB ∫|m|=1.966 μB
SCF iter  10: F=-61952.756877 eV  dr2=9.12e-4  M=0.000 μB ∫|m|=0.108 μB
SCF iter  19: F=-61952.757609 eV  dr2=1.12e-9  M=0.000 μB ∫|m|=0.000 μB
SCF converged after 19 iterations
Magnetization: 0.0000 μB (143.0000 up, 143.0000 down)
Absolute magnetization: 0.0000 μB (∫|ρ↑−ρ↓|, with the PAW one-centre terms)
E sigma→0 (E₀):  -61952.757609 eV

Our DFT code, spin-polarised r²SCAN, polymorph S10, seeded moments: opposed 1 (some lines and columns)
Crystal: 33 atoms, lattice volume = 842.408 Å³
Starting moments: Σ|m| = 33 μB on 33 of 33 sites
SCF iter   1: F=-61908.076552 eV  dr2=7.42e1  M=0.000 μB ∫|m|=4.056 μB
SCF iter   2: F=-61941.041865 eV  dr2=2.31e1  M=0.000 μB ∫|m|=3.156 μB
SCF iter  10: F=-61952.755745 eV  dr2=9.21e-4  M=0.000 μB ∫|m|=0.183 μB
SCF iter  19: F=-61952.757609 eV  dr2=1.37e-9  M=0.000 μB ∫|m|=0.000 μB
SCF converged after 19 iterations
Magnetization: 0.0000 μB (143.0000 up, 143.0000 down)
Absolute magnetization: 0.0001 μB (∫|ρ↑−ρ↓|, with the PAW one-centre terms)
E sigma→0 (E₀):  -61952.757609 eV

Our DFT code, spin-polarised r²SCAN, polymorph S10, seeded moments: opposed 2 (some lines and columns)
Crystal: 33 atoms, lattice volume = 842.408 Å³
Starting moments: Σ|m| = 33 μB on 33 of 33 sites
SCF iter   1: F=-61908.308518 eV  dr2=7.40e1  M=0.000 μB ∫|m|=3.710 μB
SCF iter   2: F=-61941.115568 eV  dr2=2.31e1  M=0.000 μB ∫|m|=2.881 μB
SCF iter  10: F=-61952.755888 eV  dr2=9.15e-4  M=0.000 μB ∫|m|=0.174 μB
SCF iter  19: F=-61952.757609 eV  dr2=1.39e-9  M=0.000 μB ∫|m|=0.000 μB
SCF converged after 19 iterations
Magnetization: 0.0000 μB (143.0000 up, 143.0000 down)
Absolute magnetization: 0.0001 μB (∫|ρ↑−ρ↓|, with the PAW one-centre terms)
E sigma→0 (E₀):  -61952.757609 eV

Our DFT code, spin-polarised r²SCAN, polymorph S11, seeded moments: parallel (some lines and columns)
Crystal: 33 atoms, lattice volume = 836.060 Å³
Starting moments: Σ|m| = 33 μB on 33 of 33 sites
SCF iter   1: F=-61908.262768 eV  dr2=7.52e1  M=0.000 μB ∫|m|=2.632 μB
SCF iter   2: F=-61940.832291 eV  dr2=2.40e1  M=0.000 μB ∫|m|=1.961 μB
SCF iter  10: F=-61952.730978 eV  dr2=9.07e-4  M=0.000 μB ∫|m|=0.108 μB
SCF iter  18: F=-61952.731735 eV  dr2=3.86e-9  M=0.000 μB ∫|m|=0.000 μB
SCF converged after 18 iterations
Magnetization: 0.0000 μB (143.0000 up, 143.0000 down)
Absolute magnetization: 0.0001 μB (∫|ρ↑−ρ↓|, with the PAW one-centre terms)
E sigma→0 (E₀):  -61952.731735 eV

Our DFT code, spin-polarised r²SCAN, polymorph S11, seeded moments: opposed 1 (some lines and columns)
Crystal: 33 atoms, lattice volume = 836.060 Å³
Starting moments: Σ|m| = 33 μB on 33 of 33 sites
SCF iter   1: F=-61906.667949 eV  dr2=7.64e1  M=0.000 μB ∫|m|=4.073 μB
SCF iter   2: F=-61940.569630 eV  dr2=2.39e1  M=0.000 μB ∫|m|=3.163 μB
SCF iter  10: F=-61952.729855 eV  dr2=9.18e-4  M=0.000 μB ∫|m|=0.183 μB
SCF iter  19: F=-61952.731735 eV  dr2=1.16e-9  M=0.000 μB ∫|m|=0.000 μB
SCF converged after 19 iterations
Magnetization: 0.0000 μB (143.0000 up, 143.0000 down)
Absolute magnetization: 0.0001 μB (∫|ρ↑−ρ↓|, with the PAW one-centre terms)
E sigma→0 (E₀):  -61952.731735 eV

Our DFT code, spin-polarised r²SCAN, polymorph S11, seeded moments: opposed 2 (some lines and columns)
Crystal: 33 atoms, lattice volume = 836.060 Å³
Starting moments: Σ|m| = 33 μB on 33 of 33 sites
SCF iter   1: F=-61906.847462 eV  dr2=7.63e1  M=0.000 μB ∫|m|=3.561 μB
SCF iter   2: F=-61940.645705 eV  dr2=2.39e1  M=0.000 μB ∫|m|=2.738 μB
SCF iter  10: F=-61952.730265 eV  dr2=9.14e-4  M=0.000 μB ∫|m|=0.155 μB
SCF iter  19: F=-61952.731735 eV  dr2=1.22e-9  M=0.000 μB ∫|m|=0.000 μB
SCF converged after 19 iterations
Magnetization: 0.0000 μB (143.0000 up, 143.0000 down)
Absolute magnetization: 0.0001 μB (∫|ρ↑−ρ↓|, with the PAW one-centre terms)
E sigma→0 (E₀):  -61952.731735 eV

Our DFT code, spin-polarised r²SCAN, polymorph S13, seeded moments: parallel (some lines and columns)
Crystal: 33 atoms, lattice volume = 840.394 Å³
Starting moments: Σ|m| = 33 μB on 33 of 33 sites
SCF iter   1: F=-61919.388628 eV  dr2=6.03e1  M=0.000 μB ∫|m|=2.614 μB
SCF iter   2: F=-61943.573874 eV  dr2=2.03e1  M=0.000 μB ∫|m|=1.969 μB
SCF iter  10: F=-61952.745941 eV  dr2=7.34e-4  M=0.000 μB ∫|m|=0.107 μB
SCF iter  19: F=-61952.746516 eV  dr2=1.86e-10  M=0.000 μB ∫|m|=0.000 μB
SCF converged after 19 iterations
Magnetization: 0.0000 μB (143.0000 up, 143.0000 down)
Absolute magnetization: 0.0000 μB (∫|ρ↑−ρ↓|, with the PAW one-centre terms)
E sigma→0 (E₀):  -61952.746516 eV

Our DFT code, spin-polarised r²SCAN, polymorph S13, seeded moments: opposed 1 (some lines and columns)
Crystal: 33 atoms, lattice volume = 840.394 Å³
Starting moments: Σ|m| = 33 μB on 33 of 33 sites
SCF iter   1: F=-61918.523594 eV  dr2=6.08e1  M=0.000 μB ∫|m|=3.777 μB
SCF iter   2: F=-61943.336537 eV  dr2=2.03e1  M=0.000 μB ∫|m|=2.990 μB
SCF iter  11: F=-61952.746257 eV  dr2=7.92e-5  M=0.000 μB ∫|m|=0.065 μB
SCF iter  20: F=-61952.746516 eV  dr2=1.54e-10  M=0.000 μB ∫|m|=0.000 μB
SCF converged after 20 iterations
Magnetization: 0.0000 μB (143.0000 up, 143.0000 down)
Absolute magnetization: 0.0000 μB (∫|ρ↑−ρ↓|, with the PAW one-centre terms)
E sigma→0 (E₀):  -61952.746516 eV

Our DFT code, spin-polarised r²SCAN, polymorph S13, seeded moments: opposed 2 (some lines and columns)
Crystal: 33 atoms, lattice volume = 840.394 Å³
Starting moments: Σ|m| = 33 μB on 33 of 33 sites
SCF iter   1: F=-61918.524482 eV  dr2=6.08e1  M=0.000 μB ∫|m|=3.525 μB
SCF iter   2: F=-61943.365771 eV  dr2=2.03e1  M=0.000 μB ∫|m|=2.780 μB
SCF iter  10: F=-61952.745074 eV  dr2=7.53e-4  M=0.000 μB ∫|m|=0.166 μB
SCF iter  19: F=-61952.746516 eV  dr2=3.88e-10  M=0.000 μB ∫|m|=0.000 μB
SCF converged after 19 iterations
Magnetization: 0.0000 μB (143.0000 up, 143.0000 down)
Absolute magnetization: 0.0001 μB (∫|ρ↑−ρ↓|, with the PAW one-centre terms)
E sigma→0 (E₀):  -61952.746516 eV

Our DFT code, spin-polarised r²SCAN, polymorph S16, seeded moments: parallel (some lines and columns)
Crystal: 33 atoms, lattice volume = 872.366 Å³
Starting moments: Σ|m| = 33 μB on 33 of 33 sites
SCF iter   1: F=-61920.050056 eV  dr2=5.89e1  M=0.000 μB ∫|m|=2.633 μB
SCF iter   2: F=-61944.205053 eV  dr2=1.92e1  M=0.000 μB ∫|m|=1.975 μB
SCF iter  10: F=-61952.802288 eV  dr2=8.52e-4  M=0.000 μB ∫|m|=0.109 μB
SCF iter  19: F=-61952.802984 eV  dr2=3.16e-10  M=0.000 μB ∫|m|=0.000 μB
SCF converged after 19 iterations
Magnetization: 0.0000 μB (143.0000 up, 143.0000 down)
Absolute magnetization: 0.0000 μB (∫|ρ↑−ρ↓|, with the PAW one-centre terms)
E sigma→0 (E₀):  -61952.802984 eV

Our DFT code, spin-polarised r²SCAN, polymorph S16, seeded moments: opposed 1 (some lines and columns)
Crystal: 33 atoms, lattice volume = 872.366 Å³
Starting moments: Σ|m| = 33 μB on 33 of 33 sites
SCF iter   1: F=-61919.194856 eV  dr2=5.93e1  M=0.000 μB ∫|m|=3.710 μB
SCF iter   2: F=-61943.963144 eV  dr2=1.91e1  M=0.000 μB ∫|m|=2.938 μB
SCF iter  10: F=-61952.801384 eV  dr2=8.82e-4  M=0.000 μB ∫|m|=0.170 μB
SCF iter  19: F=-61952.802984 eV  dr2=3.77e-10  M=0.000 μB ∫|m|=0.000 μB
SCF converged after 19 iterations
Magnetization: 0.0000 μB (143.0000 up, 143.0000 down)
Absolute magnetization: 0.0000 μB (∫|ρ↑−ρ↓|, with the PAW one-centre terms)
E sigma→0 (E₀):  -61952.802984 eV

Our DFT code, spin-polarised r²SCAN, polymorph S16, seeded moments: opposed 2 (some lines and columns)
Crystal: 33 atoms, lattice volume = 872.366 Å³
Starting moments: Σ|m| = 33 μB on 33 of 33 sites
SCF iter   1: F=-61919.184264 eV  dr2=5.94e1  M=0.000 μB ∫|m|=3.475 μB
SCF iter   2: F=-61943.984116 eV  dr2=1.92e1  M=0.000 μB ∫|m|=2.748 μB
SCF iter  10: F=-61952.801461 eV  dr2=8.85e-4  M=0.000 μB ∫|m|=0.164 μB
SCF iter  19: F=-61952.802984 eV  dr2=4.09e-10  M=0.000 μB ∫|m|=0.000 μB
SCF converged after 19 iterations
Magnetization: 0.0000 μB (143.0000 up, 143.0000 down)
Absolute magnetization: 0.0000 μB (∫|ρ↑−ρ↓|, with the PAW one-centre terms)
E sigma→0 (E₀):  -61952.802984 eV

Our DFT code, spin-polarised r²SCAN, polymorph S4, seeded moments: parallel (some lines and columns)
Crystal: 33 atoms, lattice volume = 873.567 Å³
Starting moments: Σ|m| = 33 μB on 33 of 33 sites
SCF iter   1: F=-61924.621632 eV  dr2=5.29e1  M=0.000 μB ∫|m|=2.628 μB
SCF iter   2: F=-61945.315508 eV  dr2=1.78e1  M=0.000 μB ∫|m|=1.981 μB
SCF iter  10: F=-61952.823226 eV  dr2=6.85e-4  M=0.000 μB ∫|m|=0.110 μB
SCF iter  19: F=-61952.824495 eV  dr2=5.98e-10  M=0.000 μB ∫|m|=0.000 μB
SCF converged after 19 iterations
Magnetization: 0.0000 μB (143.0000 up, 143.0000 down)
Absolute magnetization: 0.0000 μB (∫|ρ↑−ρ↓|, with the PAW one-centre terms)
E sigma→0 (E₀):  -61952.824495 eV

Our DFT code, spin-polarised r²SCAN, polymorph S4, seeded moments: opposed 1 (some lines and columns)
Crystal: 33 atoms, lattice volume = 873.567 Å³
Starting moments: Σ|m| = 33 μB on 33 of 33 sites
SCF iter   1: F=-61923.886564 eV  dr2=5.32e1  M=0.000 μB ∫|m|=3.722 μB
SCF iter   2: F=-61945.039382 eV  dr2=1.78e1  M=0.000 μB ∫|m|=2.956 μB
SCF iter  11: F=-61952.824253 eV  dr2=7.58e-5  M=0.000 μB ∫|m|=0.064 μB
SCF iter  20: F=-61952.824495 eV  dr2=1.47e-10  M=0.000 μB ∫|m|=0.000 μB
SCF converged after 20 iterations
Magnetization: 0.0000 μB (143.0000 up, 143.0000 down)
Absolute magnetization: 0.0000 μB (∫|ρ↑−ρ↓|, with the PAW one-centre terms)
E sigma→0 (E₀):  -61952.824495 eV

Our DFT code, spin-polarised r²SCAN, polymorph S4, seeded moments: opposed 2 (some lines and columns)
Crystal: 33 atoms, lattice volume = 873.567 Å³
Starting moments: Σ|m| = 33 μB on 33 of 33 sites
SCF iter   1: F=-61923.923898 eV  dr2=5.32e1  M=0.000 μB ∫|m|=3.590 μB
SCF iter   2: F=-61945.061981 eV  dr2=1.78e1  M=0.000 μB ∫|m|=2.834 μB
SCF iter  10: F=-61952.822354 eV  dr2=7.12e-4  M=0.000 μB ∫|m|=0.171 μB
SCF iter  19: F=-61952.824495 eV  dr2=8.10e-10  M=0.000 μB ∫|m|=0.000 μB
SCF converged after 19 iterations
Magnetization: 0.0000 μB (143.0000 up, 143.0000 down)
Absolute magnetization: 0.0001 μB (∫|ρ↑−ρ↓|, with the PAW one-centre terms)
E sigma→0 (E₀):  -61952.824495 eV

Our DFT code, spin-polarised r²SCAN, polymorph S5, seeded moments: parallel (some lines and columns)
Crystal: 33 atoms, lattice volume = 868.194 Å³
Starting moments: Σ|m| = 33 μB on 33 of 33 sites
SCF iter   1: F=-61916.057170 eV  dr2=6.33e1  M=0.000 μB ∫|m|=2.618 μB
SCF iter   2: F=-61943.373366 eV  dr2=1.98e1  M=0.000 μB ∫|m|=1.972 μB
SCF iter  10: F=-61952.852344 eV  dr2=6.87e-4  M=0.000 μB ∫|m|=0.110 μB
SCF iter  18: F=-61952.852747 eV  dr2=2.86e-9  M=0.000 μB ∫|m|=0.000 μB
SCF converged after 18 iterations
Magnetization: 0.0000 μB (143.0000 up, 143.0000 down)
Absolute magnetization: 0.0001 μB (∫|ρ↑−ρ↓|, with the PAW one-centre terms)
E sigma→0 (E₀):  -61952.852747 eV

Our DFT code, spin-polarised r²SCAN, polymorph S5, seeded moments: opposed 1 (some lines and columns)
Crystal: 33 atoms, lattice volume = 868.194 Å³
Starting moments: Σ|m| = 33 μB on 33 of 33 sites
SCF iter   1: F=-61914.799172 eV  dr2=6.41e1  M=0.000 μB ∫|m|=4.038 μB
SCF iter   2: F=-61943.067100 eV  dr2=1.97e1  M=0.000 μB ∫|m|=3.151 μB
SCF iter  10: F=-61952.851215 eV  dr2=7.02e-4  M=0.000 μB ∫|m|=0.181 μB
SCF iter  19: F=-61952.852747 eV  dr2=1.05e-9  M=0.000 μB ∫|m|=0.000 μB
SCF converged after 19 iterations
Magnetization: 0.0000 μB (143.0000 up, 143.0000 down)
Absolute magnetization: 0.0000 μB (∫|ρ↑−ρ↓|, with the PAW one-centre terms)
E sigma→0 (E₀):  -61952.852747 eV

Our DFT code, spin-polarised r²SCAN, polymorph S5, seeded moments: opposed 2 (some lines and columns)
Crystal: 33 atoms, lattice volume = 868.194 Å³
Starting moments: Σ|m| = 33 μB on 33 of 33 sites
SCF iter   1: F=-61914.789698 eV  dr2=6.42e1  M=0.000 μB ∫|m|=3.731 μB
SCF iter   2: F=-61943.128102 eV  dr2=1.97e1  M=0.000 μB ∫|m|=2.881 μB
SCF iter  10: F=-61952.851369 eV  dr2=6.98e-4  M=0.000 μB ∫|m|=0.170 μB
SCF iter  18: F=-61952.852747 eV  dr2=2.62e-9  M=0.000 μB ∫|m|=0.000 μB
SCF converged after 18 iterations
Magnetization: 0.0000 μB (143.0000 up, 143.0000 down)
Absolute magnetization: 0.0001 μB (∫|ρ↑−ρ↓|, with the PAW one-centre terms)
E sigma→0 (E₀):  -61952.852747 eV

Our DFT code, spin-polarised r²SCAN, polymorph S7, seeded moments: parallel (some lines and columns)
Crystal: 33 atoms, lattice volume = 871.017 Å³
Starting moments: Σ|m| = 33 μB on 33 of 33 sites
SCF iter   1: F=-61915.814401 eV  dr2=6.38e1  M=0.000 μB ∫|m|=2.622 μB
SCF iter   2: F=-61943.349275 eV  dr2=1.99e1  M=0.000 μB ∫|m|=1.973 μB
SCF iter  10: F=-61952.869654 eV  dr2=7.09e-4  M=0.000 μB ∫|m|=0.111 μB
SCF iter  18: F=-61952.870109 eV  dr2=2.44e-9  M=0.000 μB ∫|m|=0.000 μB
SCF converged after 18 iterations
Magnetization: 0.0000 μB (143.0000 up, 143.0000 down)
Absolute magnetization: 0.0001 μB (∫|ρ↑−ρ↓|, with the PAW one-centre terms)
E sigma→0 (E₀):  -61952.870109 eV

Our DFT code, spin-polarised r²SCAN, polymorph S7, seeded moments: opposed 1 (some lines and columns)
Crystal: 33 atoms, lattice volume = 871.017 Å³
Starting moments: Σ|m| = 33 μB on 33 of 33 sites
SCF iter   1: F=-61914.502575 eV  dr2=6.46e1  M=0.000 μB ∫|m|=4.089 μB
SCF iter   2: F=-61943.036861 eV  dr2=1.99e1  M=0.000 μB ∫|m|=3.200 μB
SCF iter  10: F=-61952.868456 eV  dr2=7.41e-4  M=0.000 μB ∫|m|=0.190 μB
SCF iter  19: F=-61952.870109 eV  dr2=9.04e-10  M=0.000 μB ∫|m|=0.000 μB
SCF converged after 19 iterations
Magnetization: 0.0000 μB (143.0000 up, 143.0000 down)
Absolute magnetization: 0.0001 μB (∫|ρ↑−ρ↓|, with the PAW one-centre terms)
E sigma→0 (E₀):  -61952.870109 eV

Our DFT code, spin-polarised r²SCAN, polymorph S7, seeded moments: opposed 2 (some lines and columns)
Crystal: 33 atoms, lattice volume = 871.017 Å³
Starting moments: Σ|m| = 33 μB on 33 of 33 sites
SCF iter   1: F=-61914.718308 eV  dr2=6.45e1  M=0.000 μB ∫|m|=3.649 μB
SCF iter   2: F=-61943.119700 eV  dr2=1.99e1  M=0.000 μB ∫|m|=2.852 μB
SCF iter  10: F=-61952.868680 eV  dr2=7.41e-4  M=0.000 μB ∫|m|=0.172 μB
SCF iter  19: F=-61952.870109 eV  dr2=9.25e-10  M=0.000 μB ∫|m|=0.000 μB
SCF converged after 19 iterations
Magnetization: 0.0000 μB (143.0000 up, 143.0000 down)
Absolute magnetization: 0.0001 μB (∫|ρ↑−ρ↓|, with the PAW one-centre terms)
E sigma→0 (E₀):  -61952.870109 eV
